# Searches of neighbouring compositions: AgB3PbF12

DFT here is VASP in r²SCAN+rVV10. “The potential” is a learned interatomic potential.

B2PbF8, as DFT relaxed it:
Fddd (origin choice 1); a 6.725, b 11.030, c 13.552, α 90.0, β 90.0, γ 90.0
B 16f 0.500 0.305 0.000
Pb 8b 0.500 0.000 0.000
F 32h 0.165 0.875 0.980
F 32h 0.039 0.226 0.582
B has 4 F at 1.38–1.43 Å; Pb has 12 F at 2.66–2.74 Å.

The relaxation of B2PbF8 on the coarser k-mesh, printed by the script:
step   energy/eV  volume/Å³  force/(eV/Å)  pressure/GPa  cycles
   1  -251.48153    251.933        0.3065         0.952       8
   2  -251.46603    246.927        0.3166         2.256      10
   3  -251.49842    251.307        0.0173         0.035      12

VASP's OSZICAR for B2PbF8, on the final 5×5×4 k-mesh:
       N       E                     dE             d eps       ncg     rms          rms(c)
DAV:   1    -0.251487547130E+03   -0.25149E+03   -0.39656E+00  9120   0.217E+01    0.141E+00
DAV:   2    -0.251501490541E+03   -0.13943E-01   -0.36352E-01 12608   0.508E+00    0.716E-01
DAV:   3    -0.251498672483E+03    0.28181E-02   -0.20048E-02 11584   0.980E-01    0.280E-01
DAV:   4    -0.251499807883E+03   -0.11354E-02   -0.31191E-03 11424   0.395E-01    0.103E-01
DAV:   5    -0.251499843666E+03   -0.35784E-04   -0.79603E-04 12184   0.320E-01    0.322E-02
DAV:   6    -0.251499834273E+03    0.93936E-05   -0.89218E-05 11136   0.106E-01    0.108E-02
DAV:   7    -0.251499838048E+03   -0.37751E-05   -0.86686E-06  6208   0.283E-02
   1 F= -.25149984E+03 E0= -.25149984E+03  d E =-.112250E-84

BPbF5, as DFT relaxed it:
Pna21; a 8.837, b 8.668, c 4.663, α 90.0, β 90.0, γ 90.0
B 4a 0.821 0.082 0.734
Pb 4a 0.995 0.683 0.742
F 4a 0.256 0.309 0.546
F 4a 0.978 0.091 0.715
F 4a 0.976 0.419 0.739
F 4a 0.225 0.882 0.515
F 4a 0.771 0.933 0.665
B has 4 F at 1.39–1.41 Å; Pb has 6 F at 2.30–2.68 Å.

The relaxation of BPbF5 on the coarser k-mesh, printed by the script:
step   energy/eV  volume/Å³  force/(eV/Å)  pressure/GPa  cycles
   1  -389.84091    365.747         0.324         0.995       9
   2  -389.85066     358.48        0.3319         1.665      11
   3  -389.90095    358.602        0.0499         0.113      11
   4  -389.90162    359.681        0.0427        -0.093      10
   5  -389.90612    359.544        0.0186        -0.098      11
   6  -389.90902    358.356        0.0346        -0.099      11
   7  -389.91008    356.548        0.0564        -0.101      12
   8  -389.91146    357.184        0.0153        -0.022      11

VASP's OSZICAR for BPbF5, on the final 5×3×3 k-mesh:
       N       E                     dE             d eps       ncg     rms          rms(c)
DAV:   1    -0.389922591442E+03   -0.38992E+03   -0.47881E+00  4704   0.190E+01    0.159E+00
DAV:   2    -0.389915453066E+03    0.71384E-02   -0.47772E-01  6128   0.593E+00    0.814E-01
DAV:   3    -0.389912119939E+03    0.33331E-02   -0.70072E-02  5960   0.163E+00    0.373E-01
DAV:   4    -0.389912669395E+03   -0.54946E-03   -0.38168E-03  6128   0.513E-01    0.215E-01
DAV:   5    -0.389912925289E+03   -0.25589E-03   -0.21524E-03  5664   0.390E-01    0.480E-02
DAV:   6    -0.389912918728E+03    0.65614E-05   -0.18911E-04  5424   0.150E-01    0.212E-02
DAV:   7    -0.389912931897E+03   -0.13169E-04   -0.36548E-05  3600   0.455E-02    0.420E-03
DAV:   8    -0.389912934239E+03   -0.23420E-05   -0.92985E-06  2496   0.372E-02
   1 F= -.38991293E+03 E0= -.38991293E+03  d E =-.300145E-17

B3PbF11, as DFT relaxed it:
P-1; a 6.134, b 6.562, c 9.556, α 77.8, β 89.9, γ 90.0
B 2i 0.250 0.245 0.526
B 2i 0.250 0.632 0.124
B 2i 0.250 0.022 0.187
Pb 2i 0.750 0.302 0.281
F 2i 0.752 0.438 0.002
F 2i 0.751 0.905 0.346
F 2i 0.251 0.444 0.555
F 2i 0.563 0.423 0.798
F 2i 0.063 0.580 0.203
F 2i 0.437 0.217 0.447
F 2i 0.935 0.782 0.554
F 2i 0.252 0.868 0.079
F 2i 0.935 0.862 0.851
F 2i 0.752 0.100 0.682
F 2i 0.564 0.862 0.850
B has 4 F at 1.34–1.60 Å; Pb has 9 F at 2.48–2.65 Å.

The relaxation of B3PbF11 on the coarser k-mesh, printed by the script:
step   energy/eV  volume/Å³  force/(eV/Å)  pressure/GPa  cycles
   1  -306.80972      389.4        0.3076         0.853       8
   2  -306.83593     381.66        0.3019         1.239      12
   3  -306.86467    373.354        0.2696         0.195      14
   4  -306.87501    377.619        0.0906        -0.142      13
   5   -306.8799    377.514        0.0733         0.009      11
   6  -306.88095    375.876        0.1004        -0.035      11
   7  -306.88172    375.146        0.0516        -0.061      11
   8  -306.88227    375.934        0.0268        -0.055      11

VASP's OSZICAR for B3PbF11, on the final 4×4×3 k-mesh:
       N       E                     dE             d eps       ncg     rms          rms(c)
DAV:   1    -0.306886743965E+03   -0.30689E+03   -0.52252E+00  9879   0.213E+01    0.163E+00
DAV:   2    -0.306881605736E+03    0.51382E-02   -0.35518E-01 11528   0.583E+00    0.836E-01
DAV:   3    -0.306882410904E+03   -0.80517E-03   -0.57546E-02 11447   0.148E+00    0.301E-01
DAV:   4    -0.306883746440E+03   -0.13355E-02   -0.43208E-03 11632   0.555E-01    0.124E-01
DAV:   5    -0.306883924989E+03   -0.17855E-03   -0.86879E-04 12046   0.259E-01    0.358E-02
DAV:   6    -0.306883921581E+03    0.34078E-05   -0.10333E-04  9904   0.135E-01    0.177E-02
DAV:   7    -0.306883926537E+03   -0.49556E-05   -0.40016E-05  8311   0.461E-02
   1 F= -.30688393E+03 E0= -.30688393E+03  d E =-.138013E-11

AgB2F7, as DFT relaxed it:
P-1; a 4.712, b 7.205, c 7.503, α 107.4, β 100.1, γ 95.9
Ag 2i 0.614 0.302 0.635
B 2i 0.079 0.932 0.700
B 2i 0.284 0.668 0.865
F 2i 0.201 0.875 0.876
F 2i 0.413 0.617 0.709
F 2i 0.902 0.765 0.572
F 2i 0.942 0.087 0.766
F 2i 0.027 0.549 0.840
F 2i 0.472 0.700 0.034
F 2i 0.679 0.020 0.369
Ag has 8 F at 2.43–2.80 Å; B has 4 F at 1.35–1.57 Å.

The relaxation of AgB2F7 on the coarser k-mesh, printed by the script:
step   energy/eV  volume/Å³  force/(eV/Å)  pressure/GPa  cycles
   1  -160.10483     248.11        0.3363         0.453       8
   2  -160.13256    243.179        0.3405         0.734      11
   3  -160.16726    234.792        0.1763         0.581      12
   4  -160.17322    236.142        0.0515        -0.097      11
   5   -160.1744    236.673        0.0333        -0.117      11
   6  -160.17531    236.009        0.0139        -0.016      12

VASP's OSZICAR for AgB2F7, on the final 5×4×4 k-mesh:
       N       E                     dE             d eps       ncg     rms          rms(c)
DAV:   1    -0.160213667314E+03   -0.16021E+03   -0.37447E+00 11168   0.177E+01    0.158E+00
DAV:   2    -0.160178040552E+03    0.35627E-01   -0.17981E-01 13360   0.415E+00    0.874E-01
DAV:   3    -0.160176207674E+03    0.18329E-02   -0.54929E-02 13104   0.150E+00    0.363E-01
DAV:   4    -0.160176156982E+03    0.50693E-04   -0.75765E-03 12920   0.861E-01    0.147E-01
DAV:   5    -0.160176009672E+03    0.14731E-03   -0.94590E-04 13608   0.226E-01    0.300E-02
DAV:   6    -0.160176044465E+03   -0.34793E-04   -0.13380E-04 12616   0.117E-01    0.162E-02
DAV:   7    -0.160176054726E+03   -0.10261E-04   -0.55022E-06  7056   0.316E-02    0.857E-03
DAV:   8    -0.160176054212E+03    0.51356E-06   -0.42538E-06  6720   0.255E-02
   1 F= -.16017605E+03 E0= -.16017605E+03  d E =-.209973E-15

BF3, as DFT relaxed it:
P21/c; a 4.455, b 13.514, c 6.995, α 90.0, β 107.2, γ 90.0
B 4e 0.860 0.865 0.256
B 4e 0.502 0.116 0.259
F 4e 0.743 0.719 0.797
F 4e 0.075 0.634 0.663
F 4e 0.756 0.551 0.811
F 4e 0.718 0.149 0.418
F 4e 0.244 0.424 0.776
F 4e 0.549 0.376 0.582
B has 3 F at 1.31–1.32 Å.

The relaxation of BF3 on the coarser k-mesh, printed by the script:
step   energy/eV  volume/Å³  force/(eV/Å)  pressure/GPa  cycles
   1  -221.77797    465.177        0.0547        -0.901      10
   2  -221.82983    455.935        0.0611        -0.829      11
   3  -221.90386    441.245        0.0675        -0.653      11
   4  -221.95973    427.473        0.0671        -0.437      11
   5  -221.99646    414.614        0.0723        -0.186      10
   6  -222.00614    402.098         0.062         0.022      10
   7  -222.00142    398.191        0.0977         0.199       9
   8  -222.01118    402.522        0.1145        -0.099      10
   9  -222.01589    402.347        0.0408         0.044       9

VASP's OSZICAR for BF3, on the final 6×4×2 k-mesh:
       N       E                     dE             d eps       ncg     rms          rms(c)
DAV:   1    -0.222074504084E+03   -0.22207E+03   -0.49212E+00  9380   0.193E+01    0.171E+00
DAV:   2    -0.222017880171E+03    0.56624E-01   -0.21812E-01 11430   0.310E+00    0.883E-01
DAV:   3    -0.222019754282E+03   -0.18741E-02   -0.70711E-02 11160   0.121E+00    0.404E-01
DAV:   4    -0.222020445304E+03   -0.69102E-03   -0.82726E-03 11480   0.814E-01    0.137E-01
DAV:   5    -0.222020448416E+03   -0.31115E-05   -0.10831E-03 11110   0.197E-01    0.331E-02
DAV:   6    -0.222020482331E+03   -0.33915E-04   -0.13715E-04 12420   0.714E-02    0.112E-02
DAV:   7    -0.222020485256E+03   -0.29247E-05   -0.31671E-06  5710   0.195E-02
   1 F= -.22202049E+03 E0= -.22202049E+03  d E =-.542244E-25

The lowest states of the two searches for B2PbF8, in the potential:
group  atoms  Å³/atom  meV/atom
Fddd      22    11.45       0.0
Fddd      22    11.45       0.0
C2/c      22    11.71       2.6
C2/c      22    11.67       2.6
C2/c      22    11.59       2.6
P-1       22    11.60       2.6
C2/m      11    11.56       2.6
C2/m      11    11.56       2.6
P21       22    12.48       5.3
Cc        22    12.22       8.3
P-1       22    12.30       8.7
P-1       22    12.48       9.5

The lowest of them:
Fddd (origin choice 1); a 6.701, b 11.079, c 13.575, α 90.0, β 90.0, γ 90.0
B 16f 0.500 0.305 0.000
Pb 8b 0.500 0.000 0.000
F 32h 0.165 0.875 0.982
F 32h 0.037 0.228 0.581
B has 4 F at 1.38–1.42 Å; Pb has 12 F at 2.65–2.77 Å.

The lowest states of the two searches for AgBF4, in the potential:
group  atoms  Å³/atom  meV/atom
P21/c     24    11.77       0.0
P21/c     24    11.78       0.0
P21/c     24    12.23       3.4
P21/c     24    12.24       3.4
Pbcn      24    12.31       4.3
Pbcn      24    12.31       4.3
I-42m      6    12.98       5.7
I-42m      6    12.98       5.7
I41/a     12    11.75       6.2
I41/a     12    11.74       6.2
P1        24    13.15       7.1
I-4       24    12.21       7.3

The lowest of them:
P21/c; a 5.295, b 7.955, c 8.517, α 90.0, β 128.0, γ 90.0
Ag 4e 0.078 0.321 0.832
B 4e 0.431 0.936 0.183
F 4e 0.338 0.412 0.583
F 4e 0.233 0.077 0.694
F 4e 0.297 0.698 0.549
F 4e 0.335 0.573 0.803
Ag has 10 F at 2.50–2.97 Å; B has 4 F at 1.39–1.40 Å.

The lowest states of the two searches for BPbF5, in the potential:
group    atoms  Å³/atom  meV/atom
Pna21       28    13.06       0.0
Pna21       28    13.06       0.0
P212121     28    13.23       0.2
P212121     28    13.23       0.2
Pnma        28    13.10       0.6
Pnma        28    13.10       0.6
P21/c       28    12.89       7.1
P-1         28    14.27       7.8
P-1         28    13.43       7.9
P-1         28    13.42       7.9
P-1         28    13.34       8.0
P-1         14    13.42       8.5

The lowest of them:
Pna21; a 8.761, b 8.846, c 4.719, α 90.0, β 90.0, γ 90.0
B 4a 0.824 0.916 0.264
Pb 4a 0.997 0.324 0.247
F 4a 0.257 0.680 0.468
F 4a 0.980 0.904 0.287
F 4a 0.971 0.577 0.274
F 4a 0.224 0.132 0.497
F 4a 0.775 0.065 0.308
B has 4 F at 1.38–1.41 Å; Pb has 6 F at 2.26–2.70 Å.

The lowest states of the two searches for AgB2F7, in the potential:
group  atoms  Å³/atom  meV/atom
P-1       20    12.40       0.0
P-1       20    12.40       0.0
P-1       20    12.30       2.8
P-1       20    12.32       2.8
P-1       20    12.45       2.9
P-1       20    12.56       3.0
P-1       20    12.56       3.0
P-1       20    12.59       3.0
P-1       20    12.59       3.0
P-1       20    12.59       3.0
P-1       20    12.59       3.0
P-1       20    12.60       3.0

The lowest of them:
P-1; a 4.803, b 7.292, c 7.673, α 107.5, β 101.1, γ 95.5
Ag 2i 0.608 0.295 0.644
B 2i 0.080 0.927 0.697
B 2i 0.272 0.664 0.862
F 2i 0.196 0.867 0.867
F 2i 0.402 0.608 0.715
F 2i 0.893 0.768 0.571
F 2i 0.957 0.085 0.763
F 2i 0.018 0.549 0.835
F 2i 0.452 0.700 0.032
F 2i 0.684 0.032 0.371
Ag has 7 F at 2.45–2.61 Å; B has 4 F at 1.35–1.55 Å.

The lowest states of the two searches for B3PbF11, in the potential:
group  atoms  Å³/atom  meV/atom
P-1       30    12.98       0.0
P-1       30    13.18       1.7
P1        60    13.15       2.8
P1        60    13.21       3.2
P1        30    13.17       7.2
P1        30    13.26       8.3
P1        60    12.03      12.2
C2        60    12.09      12.6
P1        60    12.07      12.8
P1        60    12.05      13.1
P1        60    12.19      13.1
P1        60    12.11      13.3

The lowest of them:
P-1; a 6.116, b 6.624, c 9.818, α 78.2, β 89.9, γ 89.9
B 2i 0.250 0.242 0.524
B 2i 0.249 0.635 0.120
B 2i 0.251 0.016 0.192
Pb 2i 0.750 0.306 0.281
F 2i 0.750 0.420 0.007
F 2i 0.752 0.921 0.361
F 2i 0.251 0.428 0.569
F 2i 0.566 0.425 0.805
F 2i 0.061 0.579 0.193
F 2i 0.437 0.228 0.444
F 2i 0.935 0.769 0.557
F 2i 0.251 0.868 0.086
F 2i 0.935 0.869 0.842
F 2i 0.750 0.106 0.681
F 2i 0.564 0.870 0.842
B has 4 F at 1.34–1.57 Å; Pb has 9 F at 2.48–2.66 Å.

The lowest states of the two searches for AgB2PbF9, in the potential:
group  atoms  Å³/atom  meV/atom
P21       26    13.09       0.0
P21       26    13.09       0.0
P21       26    13.23       0.9
P21       26    13.24       0.9
P1        26    13.24       1.3
P1        26    13.24       1.3
P-1       52    13.36       1.4
P-1       52    13.36       1.4
P-1       26    13.25       1.6
P1        26    13.25       1.6
P1        26    13.45       2.6
P1        26    12.78       3.4

The lowest of them:
P21; a 8.111, b 4.654, c 9.017, α 90.0, β 90.1, γ 90.0
Ag 2a 0.250 0.842 0.475
B 2a 0.876 0.832 0.305
B 2a 0.420 0.373 0.252
Pb 2a 0.808 0.319 0.990
F 2a 0.858 0.545 0.263
F 2a 0.088 0.316 0.019
F 2a 0.139 0.349 0.540
F 2a 0.496 0.951 0.876
F 2a 0.756 0.000 0.238
F 2a 0.492 0.946 0.621
F 2a 0.386 0.079 0.250
F 2a 0.270 0.524 0.255
F 2a 0.034 0.929 0.266
Ag has 7 F at 2.41–2.70 Å; B has 4 F at 1.39–1.41 Å; Pb has 7 F at 2.28–2.72 Å.

The lowest states of the two searches for AgB5PbF18, in the potential:
group  atoms  Å³/atom  meV/atom
P1        25    12.91       0.0
P1        25    12.90       0.0
P1        25    13.86       0.3
P1        25    13.43       0.8
P1        50    12.85       1.1
P1        25    13.10       1.4
P1        50    13.11       1.4
P1        50    13.39       1.9
P1        50    13.43       1.9
P1        50    13.44       2.0
P1        50    13.42       2.4
P1        25    12.62       2.7

The lowest of them:
P1; a 5.638, b 6.491, c 9.658, α 74.3, β 80.0, γ 72.5
Ag 0.503 0.674 0.416
B 0.580 0.976 0.858
B 0.027 0.191 0.584
B 0.485 0.230 0.319
B 0.040 0.801 0.174
B 0.491 0.612 0.794
Pb 0.015 0.398 0.046
F 0.226 0.680 0.089
F 0.422 0.841 0.823
F 0.614 0.630 0.659
F 0.635 0.111 0.731
F 0.065 0.260 0.692
F 0.638 0.470 0.899
F 0.849 0.690 0.210
F 0.947 0.018 0.095
F 0.423 0.085 0.956
F 0.878 0.324 0.487
F 0.363 0.337 0.429
F 0.129 0.804 0.297
F 0.268 0.564 0.806
F 0.784 0.820 0.915
F 0.136 0.986 0.573
F 0.621 0.018 0.375
F 0.305 0.221 0.237
F 0.642 0.355 0.229
Ag has 6 F at 2.39–2.62 Å; B has 3 or 4 F at 1.31–1.56 Å; Pb has 9 F at 2.48–2.76 Å.

The lowest states of the two searches for AgB4PbF15, in the potential:
group  atoms  Å³/atom  meV/atom
P1        42    12.55       0.0
P1        42    12.58       0.2
P1        42    12.58       0.4
P1        42    12.57       0.6
P1        42    12.58       2.8
P1        21    12.55       3.0
P1        42    12.54       3.0
P1        21    12.62       3.3
P1        42    12.57       3.8
P1        21    12.61       3.9
P1        42    12.57       4.0
P1        42    12.19       4.3

The lowest of them:
P1; a 6.678, b 9.348, c 9.388, α 74.9, β 69.2, γ 89.3
Ag 0.014 0.550 0.048
Ag 0.300 0.124 0.585
B 0.460 0.856 0.350
B 0.921 0.227 0.935
B 0.445 0.433 0.707
B 0.892 0.820 0.289
B 0.424 0.848 0.858
B 0.888 0.240 0.437
B 0.440 0.429 0.191
B 0.868 0.813 0.786
Pb 0.318 0.136 0.093
Pb 0.050 0.525 0.553
F 0.355 0.976 0.387
F 0.950 0.943 0.675
F 0.719 0.152 0.021
F 0.301 0.521 0.782
F 0.681 0.885 0.357
F 0.460 0.302 0.814
F 0.332 0.406 0.090
F 0.020 0.154 0.345
F 0.647 0.510 0.624
F 0.846 0.694 0.257
F 0.989 0.263 0.542
F 0.903 0.358 0.829
F 0.342 0.874 0.740
F 0.975 0.792 0.408
F 0.375 0.724 0.462
F 0.470 0.977 0.889
F 0.014 0.930 0.160
F 0.688 0.166 0.524
F 0.314 0.512 0.288
F 0.637 0.785 0.790
F 0.453 0.287 0.281
F 0.367 0.394 0.598
F 0.063 0.140 0.858
F 0.638 0.502 0.099
F 0.961 0.690 0.742
F 0.002 0.268 0.041
F 0.879 0.379 0.343
F 0.488 0.855 0.201
F 0.852 0.808 0.935
F 0.305 0.741 0.991
Ag has 8 F at 2.41–2.75 Å; B has 4 F at 1.34–1.56 Å; Pb has 8 or 10 F at 2.49–2.93 Å.
